# Phonons of Sb2Se3 in DFT: Zn5SbSe4SCl3

Calculated with VASP (r²SCAN+rVV10) and phonopy.

## The displacements

| Run | Atom | Displacement (Å) | Energy above the undisplaced cell (meV) | Restoring force over displacement (eV/Å²) | Electronic steps |
| --- | --- | --- | --- | --- | --- |
| 1 | Se 1 | 0.0000 −0.0200 0.0000 | 3.25 | 3.777 | 15 |
| 2 | Se 1 | −0.0200 0.0000 0.0000 | 1.49 | 7.273 | 12 |
| 3 | Se 1 | 0.0000 −0.0065 −0.0189 | 1.69 | 4.511 | 11 |
| 4 | Se 13 | 0.0000 −0.0200 0.0000 | 2.48 | 4.417 | 12 |
| 5 | Se 13 | −0.0200 0.0000 0.0000 | −0.39 | 6.863 | 11 |
| 6 | Se 13 | 0.0000 −0.0065 −0.0189 | 0.06 | 5.732 | 13 |
| 7 | Se 25 | 0.0000 −0.0200 0.0000 | 2.70 | 5.512 | 11 |
| 8 | Se 25 | −0.0200 0.0000 0.0000 | 0.87 | 4.586 | 15 |
| 9 | Se 25 | 0.0000 −0.0065 −0.0189 | 3.32 | 4.808 | 12 |
| 10 | Sb 37 | 0.0000 −0.0200 0.0000 | 0.21 | 4.539 | 15 |
| 11 | Sb 37 | −0.0200 0.0000 0.0000 | 2.17 | 8.178 | 12 |
| 12 | Sb 37 | 0.0000 −0.0065 −0.0189 | 2.75 | 4.815 | 15 |
| 13 | Sb 49 | 0.0000 −0.0200 0.0000 | −0.90 | 6.591 | 14 |
| 14 | Sb 49 | −0.0200 0.0000 0.0000 | 3.94 | 6.368 | 12 |
| 15 | Sb 49 | 0.0000 −0.0065 −0.0189 | 1.64 | 4.819 | 13 |
| 16 | Se 1 | 0.0000 0.0200 0.0000 | −1.73 | 3.776 | 12 |
| 17 | Se 1 | 0.0200 0.0000 0.0000 | 1.51 | 7.722 | 15 |
| 18 | Se 1 | 0.0000 0.0065 0.0189 | 0.11 | 4.439 | 13 |
| 19 | Se 13 | 0.0000 0.0200 0.0000 | −0.71 | 4.418 | 13 |
| 20 | Se 13 | 0.0200 0.0000 0.0000 | 3.10 | 6.652 | 15 |
| 21 | Se 13 | 0.0000 0.0065 0.0189 | 2.23 | 5.685 | 11 |
| 22 | Se 25 | 0.0000 0.0200 0.0000 | −0.49 | 5.527 | 13 |
| 23 | Se 25 | 0.0200 0.0000 0.0000 | 0.98 | 4.611 | 14 |
| 24 | Se 25 | 0.0000 0.0065 0.0189 | −1.36 | 4.920 | 15 |
| 25 | Sb 37 | 0.0000 0.0200 0.0000 | 1.67 | 4.821 | 12 |
| 26 | Sb 37 | 0.0200 0.0000 0.0000 | 1.00 | 7.580 | 15 |
| 27 | Sb 37 | 0.0000 0.0065 0.0189 | −0.75 | 4.981 | 12 |
| 28 | Sb 49 | 0.0000 0.0200 0.0000 | 3.49 | 6.312 | 12 |
| 29 | Sb 49 | 0.0200 0.0000 0.0000 | −1.30 | 6.801 | 11 |
| 30 | Sb 49 | 0.0000 0.0065 0.0189 | 0.29 | 4.712 | 12 |

## The run that the report quotes

```
DAV:   6    -0.113486756053E+04    0.10598E-02   -0.65045E-03  1288   0.130E+00    0.105E-01
DAV:   7    -0.113486739869E+04    0.16184E-03   -0.24985E-03  1240   0.474E-01    0.734E-02
DAV:   8    -0.113486734059E+04    0.58091E-04   -0.74195E-04  1224   0.271E-01    0.456E-02
DAV:   9    -0.113486734411E+04   -0.35141E-05   -0.96567E-05  1072   0.126E-01    0.312E-02
DAV:  10    -0.113486728378E+04    0.60324E-04   -0.59679E-05  1048   0.115E-01    0.640E-03
DAV:  11    -0.113486729551E+04   -0.11725E-04   -0.32043E-05   888   0.634E-02    0.489E-03
DAV:  12    -0.113486729411E+04    0.13971E-05   -0.22147E-06   512   0.216E-02
   1 F= -.11348673E+04 E0= -.11348673E+04  d E =-.174355E-22
```

```
  FREE ENERGIE OF THE ION-ELECTRON SYSTEM (eV)
  ---------------------------------------------------
  free  energy   TOTEN  =     -1134.86729411 eV

  energy  without entropy=    -1134.86729411  energy(sigma->0) =    -1134.86729411
 POSITION                                       TOTAL-FORCE (eV/Angst)
 -----------------------------------------------------------------------------------
     -0.63898    -15.00803    -10.05034        -0.112060      0.123366      0.049869
     -0.63898    -11.00589    -10.05034        -0.000608      0.124316     -0.002754
     -0.63898     -7.00375    -10.05034        -0.000832      0.124942     -0.002719
    -11.37549     -1.00054     -1.49739        -0.007205     -0.126111     -0.003402
    -11.37549     -9.00482     -1.49739        -0.006315     -0.122780     -0.002770
    -11.37549     -5.00268     -1.49739        -0.004500     -0.124641     -0.001712
     -5.36826    -13.00696     -4.27647        -0.000949      0.124436     -0.002412
     -5.36826     -9.00482     -4.27647        -0.001279      0.124475     -0.003110
     -5.36826     -5.00268     -4.27647        -0.001189      0.124327     -0.004362
     -6.64621     -3.00161     -7.27126         0.001671     -0.124690      0.001357
     -6.64621    -11.00589     -7.27126         0.001293     -0.124308      0.000915
     -6.64621     -7.00375     -7.27126         0.001404     -0.124582      0.000865
     -9.48235    -13.00696     -9.30699        -0.105660      0.079031     -0.089840
     -9.48235     -9.00482     -9.30699        -0.089940      0.079707     -0.086466
     -9.48235     -5.00268     -9.30699        -0.104993      0.080189     -0.089810
     -2.53212     -3.00161     -2.24074         0.088737     -0.073975      0.089224
     -2.53212    -11.00589     -2.24074         0.087925     -0.079281      0.087219
     -2.53212     -7.00375     -2.24074         0.088484     -0.085114      0.089048
     -8.53935     -3.00161     -3.53312         0.088529      0.079592     -0.085013
     -8.53935    -11.00589     -3.53312         0.088515      0.080121     -0.085218
     -8.53935     -7.00375     -3.53312         0.088505      0.079878     -0.085096
     -3.47511    -13.00696     -8.01461        -0.088394     -0.079485      0.085489
     -3.47511     -9.00482     -8.01461        -0.088526     -0.079772      0.085104
     -3.47511     -5.00268     -8.01461        -0.087569     -0.079557      0.085558
     -4.47281    -15.00803    -10.92288        -0.002370      0.079233      0.095383
     -4.47281    -11.00589    -10.92288        -0.002303      0.079418      0.096155
     -4.47281     -7.00375    -10.92288        -0.002346      0.079779      0.096184
     -7.54166     -1.00054     -0.62485         0.002163     -0.081323     -0.096618
     -7.54166     -9.00482     -0.62485         0.002951     -0.078060     -0.097318
     -7.54166     -5.00268     -0.62485         0.002026     -0.079473     -0.095532
     -1.53443    -13.00696     -5.14902         0.003051      0.080862      0.098760
     -1.53443     -9.00482     -5.14902         0.002603      0.078588      0.097695
     -1.53443     -5.00268     -5.14902         0.004201      0.078643      0.101603
    -10.48004     -3.00161     -6.39871        -0.003728     -0.079843     -0.096394
    -10.48004    -11.00589     -6.39871        -0.006724     -0.081074     -0.094684
    -10.48004     -7.00375     -6.39871        -0.005924     -0.078550     -0.095788
    -10.29454    -15.00803    -11.09900         0.190901     -0.034511      0.065909
    -10.27454    -11.00589    -11.09900         0.036110     -0.039007      0.115864
    -10.27454     -7.00375    -11.09900         0.035920     -0.031511      0.115145
     -1.73992     -1.00054     -0.44873        -0.041096      0.020294     -0.115964
     -1.73992     -9.00482     -0.44873        -0.040310      0.049893     -0.115990
     -1.73992     -5.00268     -0.44873        -0.026460      0.034915     -0.102260
     -7.74716    -13.00696     -5.32513        -0.027760     -0.035173      0.104838
     -7.74716     -9.00482     -5.32513        -0.027249     -0.035800      0.105437
     -7.74716     -5.00268     -5.32513        -0.027395     -0.034551      0.104507
     -4.26731     -3.00161     -6.22260         0.026703      0.034666     -0.104829
     -4.26731    -11.00589     -6.22260         0.028179      0.035475     -0.104164
     -4.26731     -7.00375     -6.22260         0.027041      0.034851     -0.104061
    -11.65682    -13.00696     -7.74304         0.144053     -0.100809      0.075609
    -11.65682     -9.00482     -7.74304         0.130995     -0.110322      0.073949
    -11.65682     -5.00268     -7.74304         0.145294     -0.119964      0.075033
     -0.35765     -3.00161     -3.80469        -0.131308      0.109259     -0.076829
     -0.35765    -11.00589     -3.80469        -0.131103      0.110490     -0.079399
     -0.35765     -7.00375     -3.80469        -0.132251      0.113493     -0.077808
     -6.36488     -3.00161     -1.96918        -0.131926     -0.105792      0.076298
     -6.36488    -11.00589     -1.96918        -0.134807     -0.110867      0.077177
     -6.36488     -7.00375     -1.96918        -0.132472     -0.115194      0.076638
     -5.64959    -13.00696     -9.57855         0.129557      0.110202     -0.075261
     -5.64959     -9.00482     -9.57855         0.131508      0.110509     -0.073715
     -5.64959     -5.00268     -9.57855         0.129232      0.111168     -0.075536
 -----------------------------------------------------------------------------------
    total drift:                                0.001142     -0.001001      0.001225
```

## Frequencies at the wave vectors that the supercell holds, in THz

(0.333, −0.333, 0.000): 1.15 1.15 1.28 1.32 1.37 1.46 1.47 1.57 1.58 1.62 1.74 1.78 1.82 1.84 2.04 2.16 2.31 2.35 2.44 2.52 2.59 2.66 2.73 2.74 2.82 2.82 3.00 3.02 3.18 3.25 3.37 3.47 3.54 3.55 3.63 3.69 4.08 4.10 4.31 4.32 4.36 4.40 4.44 4.50 4.77 4.86 4.91 4.95 5.14 5.17 5.26 5.47 5.70 5.79 5.86 5.92 6.23 6.28 6.37 6.40

Further known sources of error: the mesh of k-points or wave vectors.
